# Phonons of S267 in DFT: BaEuZnBr6

Calculated with VASP (r²SCAN+rVV10) and phonopy.

## The displacements

| Run | Atom | Displacement (Å) | Energy above the undisplaced cell (meV) | Restoring force over displacement (eV/Å²) | Electronic steps |
| --- | --- | --- | --- | --- | --- |
| 1 | Zn 1 | 0.0200 0.0000 0.0001 | 1.55 | 7.534 | 36 |
| 2 | Zn 1 | 0.0003 0.0200 0.0000 | 1.56 | 7.450 | 37 |
| 3 | Zn 1 | 0.0048 0.0037 0.0191 | 1.23 | 6.367 | 40 |
| 4 | Zn 2 | 0.0200 0.0000 0.0001 | 1.27 | 6.090 | 36 |
| 5 | Zn 2 | 0.0003 0.0200 0.0000 | 1.31 | 6.257 | 37 |
| 6 | Zn 2 | 0.0048 0.0037 0.0191 | 1.47 | 7.519 | 35 |
| 7 | Br 3 | 0.0200 0.0000 0.0001 | 0.57 | 2.865 | 36 |
| 8 | Br 3 | 0.0003 0.0200 0.0000 | 0.58 | 2.860 | 37 |
| 9 | Br 3 | 0.0048 0.0037 0.0191 | 1.27 | 7.066 | 36 |
| 10 | Br 4 | 0.0200 0.0000 0.0001 | 0.53 | 2.269 | 36 |
| 11 | Br 4 | 0.0003 0.0200 0.0000 | 0.42 | 2.242 | 36 |
| 12 | Br 4 | 0.0048 0.0037 0.0191 | 1.47 | 6.915 | 36 |
| 13 | Br 5 | 0.0200 0.0000 0.0001 | 0.55 | 2.776 | 36 |
| 14 | Br 5 | 0.0003 0.0200 0.0000 | 0.49 | 2.297 | 37 |
| 15 | Br 5 | 0.0048 0.0037 0.0191 | 0.59 | 2.826 | 37 |
| 16 | Br 6 | 0.0200 0.0000 0.0001 | 0.52 | 2.793 | 37 |
| 17 | Br 6 | 0.0003 0.0200 0.0000 | 0.43 | 2.240 | 36 |
| 18 | Br 6 | 0.0048 0.0037 0.0191 | 0.68 | 2.976 | 36 |
| 19 | Br 7 | 0.0200 0.0000 0.0001 | 1.37 | 7.413 | 38 |
| 20 | Br 7 | 0.0003 0.0200 0.0000 | 0.41 | 2.304 | 40 |
| 21 | Br 7 | 0.0048 0.0037 0.0191 | 0.27 | 1.402 | 36 |
| 22 | Br 8 | 0.0200 0.0000 0.0001 | 1.30 | 5.999 | 36 |
| 23 | Br 8 | 0.0003 0.0200 0.0000 | 0.48 | 2.361 | 36 |
| 24 | Br 8 | 0.0048 0.0037 0.0191 | 0.22 | 1.118 | 36 |
| 25 | Br 9 | 0.0200 0.0000 0.0001 | 0.48 | 2.192 | 37 |
| 26 | Br 9 | 0.0003 0.0200 0.0000 | 0.64 | 3.352 | 36 |
| 27 | Br 9 | 0.0048 0.0037 0.0191 | 0.61 | 2.641 | 38 |
| 28 | Br 10 | 0.0200 0.0000 0.0001 | 0.43 | 2.102 | 39 |
| 29 | Br 10 | 0.0003 0.0200 0.0000 | 0.66 | 3.298 | 36 |
| 30 | Br 10 | 0.0048 0.0037 0.0191 | 0.91 | 4.226 | 36 |
| 31 | Br 11 | 0.0200 0.0000 0.0001 | 0.83 | 4.584 | 38 |
| 32 | Br 11 | 0.0003 0.0200 0.0000 | 0.88 | 4.011 | 36 |
| 33 | Br 11 | 0.0048 0.0037 0.0191 | 0.46 | 2.600 | 36 |
| 34 | Br 12 | 0.0200 0.0000 0.0001 | 1.04 | 4.714 | 39 |
| 35 | Br 12 | 0.0003 0.0200 0.0000 | 0.81 | 4.565 | 38 |
| 36 | Br 12 | 0.0048 0.0037 0.0191 | 0.58 | 2.774 | 37 |
| 37 | Br 13 | 0.0200 0.0000 0.0001 | 0.54 | 2.837 | 37 |
| 38 | Br 13 | 0.0003 0.0200 0.0000 | 1.21 | 6.626 | 36 |
| 39 | Br 13 | 0.0048 0.0037 0.0191 | 0.66 | 3.659 | 37 |
| 40 | Br 14 | 0.0200 0.0000 0.0001 | 0.52 | 2.420 | 36 |
| 41 | Br 14 | 0.0003 0.0200 0.0000 | 1.42 | 6.477 | 36 |
| 42 | Br 14 | 0.0048 0.0037 0.0191 | 0.67 | 3.091 | 36 |
| 43 | Ba 15 | 0.0200 0.0000 0.0001 | 0.83 | 4.108 | 36 |
| 44 | Ba 15 | 0.0003 0.0200 0.0000 | 0.75 | 3.870 | 36 |
| 45 | Ba 15 | 0.0048 0.0037 0.0191 | 0.80 | 3.860 | 36 |
| 46 | Ba 16 | 0.0200 0.0000 0.0001 | 0.75 | 3.676 | 41 |
| 47 | Ba 16 | 0.0003 0.0200 0.0000 | 0.83 | 4.125 | 36 |
| 48 | Ba 16 | 0.0048 0.0037 0.0191 | 0.68 | 3.254 | 36 |
| 49 | Eu 17 | 0.0200 0.0000 0.0001 | 0.70 | 3.898 | 36 |
| 50 | Eu 17 | 0.0003 0.0200 0.0000 | 0.65 | 3.702 | 37 |
| 51 | Eu 17 | 0.0048 0.0037 0.0191 | 0.80 | 4.914 | 36 |
| 52 | Eu 18 | 0.0200 0.0000 0.0001 | 0.64 | 3.408 | 36 |
| 53 | Eu 18 | 0.0003 0.0200 0.0000 | 0.93 | 4.423 | 36 |
| 54 | Eu 18 | 0.0048 0.0037 0.0191 | 0.63 | 4.042 | 38 |
| 55 | Zn 1 | −0.0200 −0.0000 −0.0001 | 1.59 | 8.126 | 37 |
| 56 | Zn 1 | −0.0003 −0.0200 −0.0000 | 1.48 | 7.368 | 36 |
| 57 | Zn 1 | −0.0048 −0.0037 −0.0191 | 1.18 | 5.764 | 40 |
| 58 | Zn 2 | −0.0200 −0.0000 −0.0001 | 1.25 | 6.780 | 36 |
| 59 | Zn 2 | −0.0003 −0.0200 −0.0000 | 1.19 | 5.833 | 36 |
| 60 | Zn 2 | −0.0048 −0.0037 −0.0191 | 1.32 | 6.746 | 36 |
| 61 | Br 3 | −0.0200 −0.0000 −0.0001 | 0.59 | 2.955 | 37 |
| 62 | Br 3 | −0.0003 −0.0200 −0.0000 | 0.54 | 2.810 | 38 |
| 63 | Br 3 | −0.0048 −0.0037 −0.0191 | 1.48 | 6.681 | 36 |
| 64 | Br 4 | −0.0200 −0.0000 −0.0001 | 0.37 | 2.252 | 36 |
| 65 | Br 4 | −0.0003 −0.0200 −0.0000 | 0.48 | 2.261 | 37 |
| 66 | Br 4 | −0.0048 −0.0037 −0.0191 | 1.37 | 7.359 | 36 |
| 67 | Br 5 | −0.0200 −0.0000 −0.0001 | 0.56 | 2.763 | 41 |
| 68 | Br 5 | −0.0003 −0.0200 −0.0000 | 0.42 | 2.256 | 36 |
| 69 | Br 5 | −0.0048 −0.0037 −0.0191 | 0.51 | 2.785 | 38 |
| 70 | Br 6 | −0.0200 −0.0000 −0.0001 | 0.59 | 2.760 | 36 |
| 71 | Br 6 | −0.0003 −0.0200 −0.0000 | 0.47 | 2.278 | 37 |
| 72 | Br 6 | −0.0048 −0.0037 −0.0191 | 0.50 | 2.944 | 36 |
| 73 | Br 7 | −0.0200 −0.0000 −0.0001 | 1.50 | 6.972 | 37 |
| 74 | Br 7 | −0.0003 −0.0200 −0.0000 | 0.51 | 2.365 | 36 |
| 75 | Br 7 | −0.0048 −0.0037 −0.0191 | 0.30 | 1.418 | 36 |
| 76 | Br 8 | −0.0200 −0.0000 −0.0001 | 1.15 | 6.311 | 36 |
| 77 | Br 8 | −0.0003 −0.0200 −0.0000 | 0.45 | 2.290 | 36 |
| 78 | Br 8 | −0.0048 −0.0037 −0.0191 | 0.22 | 1.123 | 36 |
| 79 | Br 9 | −0.0200 −0.0000 −0.0001 | 0.39 | 2.155 | 36 |
| 80 | Br 9 | −0.0003 −0.0200 −0.0000 | 0.70 | 3.334 | 37 |
| 81 | Br 9 | −0.0048 −0.0037 −0.0191 | 0.43 | 2.592 | 38 |
| 82 | Br 10 | −0.0200 −0.0000 −0.0001 | 0.40 | 2.063 | 36 |
| 83 | Br 10 | −0.0003 −0.0200 −0.0000 | 0.65 | 3.323 | 36 |
| 84 | Br 10 | −0.0048 −0.0037 −0.0191 | 0.75 | 4.156 | 36 |
| 85 | Br 11 | −0.0200 −0.0000 −0.0001 | 0.97 | 4.425 | 36 |
| 86 | Br 11 | −0.0003 −0.0200 −0.0000 | 0.74 | 4.112 | 36 |
| 87 | Br 11 | −0.0048 −0.0037 −0.0191 | 0.58 | 2.610 | 36 |
| 88 | Br 12 | −0.0200 −0.0000 −0.0001 | 0.86 | 4.837 | 40 |
| 89 | Br 12 | −0.0003 −0.0200 −0.0000 | 0.99 | 4.430 | 36 |
| 90 | Br 12 | −0.0048 −0.0037 −0.0191 | 0.52 | 2.724 | 36 |
| 91 | Br 13 | −0.0200 −0.0000 −0.0001 | 0.59 | 2.926 | 41 |
| 92 | Br 13 | −0.0003 −0.0200 −0.0000 | 1.37 | 6.289 | 36 |
| 93 | Br 13 | −0.0048 −0.0037 −0.0191 | 0.81 | 3.681 | 36 |
| 94 | Br 14 | −0.0200 −0.0000 −0.0001 | 0.43 | 2.363 | 36 |
| 95 | Br 14 | −0.0003 −0.0200 −0.0000 | 1.25 | 6.877 | 38 |
| 96 | Br 14 | −0.0048 −0.0037 −0.0191 | 0.56 | 3.083 | 36 |
| 97 | Ba 15 | −0.0200 −0.0000 −0.0001 | 0.82 | 4.170 | 37 |
| 98 | Ba 15 | −0.0003 −0.0200 −0.0000 | 0.78 | 3.805 | 36 |
| 99 | Ba 15 | −0.0048 −0.0037 −0.0191 | 0.74 | 3.864 | 37 |
| 100 | Ba 16 | −0.0200 −0.0000 −0.0001 | 0.73 | 3.739 | 36 |
| 101 | Ba 16 | −0.0003 −0.0200 −0.0000 | 0.83 | 4.137 | 36 |
| 102 | Ba 16 | −0.0048 −0.0037 −0.0191 | 0.62 | 3.275 | 53 |
| 103 | Eu 17 | −0.0200 −0.0000 −0.0001 | 0.83 | 3.835 | 36 |
| 104 | Eu 17 | −0.0003 −0.0200 −0.0000 | 0.83 | 3.698 | 36 |
| 105 | Eu 17 | −0.0048 −0.0037 −0.0191 | 1.19 | 5.088 | 36 |
| 106 | Eu 18 | −0.0200 −0.0000 −0.0001 | 0.71 | 3.388 | 36 |
| 107 | Eu 18 | −0.0003 −0.0200 −0.0000 | 0.83 | 4.425 | 36 |
| 108 | Eu 18 | −0.0048 −0.0037 −0.0191 | 0.98 | 4.046 | 38 |

## The run that the report quotes

```
DAV:  31    -0.341329109315E+03   -0.37451E-05   -0.45891E-05  3968   0.110E-02    0.793E-03
DAV:  32    -0.341329111856E+03   -0.25404E-05   -0.29532E-05  3736   0.933E-03    0.723E-03
DAV:  33    -0.341329113037E+03   -0.11817E-05   -0.19072E-05  3688   0.795E-03    0.579E-03
DAV:  34    -0.341329113113E+03   -0.76081E-07   -0.12540E-05  3728   0.784E-03    0.372E-03
DAV:  35    -0.341329113820E+03   -0.70675E-06   -0.80702E-06  3672   0.671E-03    0.377E-03
DAV:  36    -0.341329113572E+03    0.24785E-06   -0.54229E-06  3896   0.604E-03    0.255E-03
DAV:  37    -0.341329113934E+03   -0.36140E-06   -0.35545E-06  3656   0.592E-03
   1 F= -.34132911E+03 E0= -.34132911E+03  d E =-.512755E-13  mag=    14.0000
```

```
  FREE ENERGIE OF THE ION-ELECTRON SYSTEM (eV)
  ---------------------------------------------------
  free  energy   TOTEN  =      -341.32911393 eV

  energy  without entropy=     -341.32911393  energy(sigma->0) =     -341.32911393
 POSITION                                       TOTAL-FORCE (eV/Angst)
 -----------------------------------------------------------------------------------
      1.78188      2.15052      0.77377         0.161511      0.015758      0.003541
      8.74823      7.45928      9.58444        -0.004885     -0.000573     -0.001519
      4.29565      4.07902      8.64111        -0.001988     -0.002801     -0.001594
      6.18986      5.45501      1.67759        -0.002360      0.001459      0.003109
      7.08611      4.40101      5.42298         0.000541     -0.001578     -0.002519
      3.30874      5.25251      5.40107         0.002070      0.000660     -0.005113
      7.17373      1.45955      1.47734        -0.097226     -0.029766      0.025594
      3.30506      8.15447      8.61751         0.000794      0.001672     -0.000925
      6.16847      8.05916      4.88438        -0.001261      0.002198     -0.006393
      2.30798      1.59102      4.88983        -0.001588      0.000219     -0.002767
      7.17770      8.93212      8.46156         0.000924     -0.000851     -0.000498
      3.41848      0.55275      1.52849        -0.049235      0.045131     -0.015327
      7.84440      5.27930      9.00762         0.001239     -0.001347      0.001233
      2.51989      4.35391      1.41309        -0.011818     -0.026477     -0.005975
      1.13322      6.67971      3.37683         0.012190     -0.005624     -0.001384
      4.82707      2.98213      3.38139        -0.014581     -0.000081     -0.003539
      9.27218      3.18512      7.27906         0.003225      0.004385      0.004460
      5.54736      6.45147      7.24212         0.002447     -0.002384      0.009614
 -----------------------------------------------------------------------------------
    total drift:                               -0.003851      0.002341      0.005575
```

## Frequencies at the wave vectors that the supercell holds, in THz
